# Thermal expansion and heat capacity: Ca3Cr2Ga2O3F18, polymorph S16

The nominal charges in Ca3Cr2Ga2O3F18 are Ca +2, Cr +6, Ga +3, O -2 and F -1.

Thermal expansion and heat capacity of polymorph S16, from harmonic phonons in the learned potential
| At 300 K | Value | Error bar | The bar covers |
| --- | --- | --- | --- |
| Volume expansion, first order (10⁻⁶/K) | 54.5 | ±10.4 | supercell, mesh and strain; the two theories |
| Volume expansion, quasi-harmonic over volume (10⁻⁶/K) | 64.9 | ±10.4 | the two theories; the fit's range |
| Grüneisen parameter, αBV/Cv | 0.84 | ±0.16 | supercell, mesh and strain; the two theories |
| Cp (J/(K mol of atoms)) | 20.57 | ±0.11 | supercell, mesh and strain; the expansion's bar |
| Vibrational entropy (J/(K mol of atoms)) | 23.37 | ±0.01 | supercell, mesh and strain |
| Static bulk modulus (GPa) | 38.2 | ±0.1 | supercell, mesh and strain |
| Bulk modulus, quasi-harmonic over volume (GPa) | 33.6 | ±0.4 | the fit's range |
| Cp (J/(g K)) | 0.764 | ±0.004 | supercell, mesh and strain; the expansion's bar |
| Debye temperature of the hot limit, from the mean square frequency (K) | 724 | not calculated | nothing |

Linear expansion of S16 at 300 K, to first order (10⁻⁶/K)
| Run | Along a | Along b | Along c | Least principal value | Middle | Greatest |
| --- | --- | --- | --- | --- | --- | --- |
| Main | 12.9 | 22.4 | 9.5 | 4.3 | 14.4 | 35.8 |
| Repeated with other settings | 13.2 | 23.0 | 9.3 | 4.1 | 15.2 | 35.6 |

Against temperature
| T (K) | Volume expansion, first order (10⁻⁶/K) | Volume expansion, quasi-harmonic over volume (10⁻⁶/K) | Cp, first order (J/(g K)) | Bulk modulus, quasi-harmonic over volume (GPa) |
| --- | --- | --- | --- | --- |
| 100 | 32.3 | 35.6 | 0.361 | 36.5 |
| 200 | 48.2 | 54.6 | 0.635 | 35.1 |
| 300 | 54.5 | 64.9 | 0.764 | 33.6 |
| 400 | 57.5 | 72.5 | 0.831 | 32.0 |
| 600 | 59.9 | 86.5 | 0.897 | 28.6 |

Sources of the error bar on the first-order volume expansion of S16, added in quadrature
| Source | Arithmetic | Change (10⁻⁶/K) |
| --- | --- | --- |
| supercell, mesh and strain | 54.90 − 54.54 | 0.36 |
| the two theories | 64.90 − 54.54 | 10.36 |

Limits and warnings
No bar covers anharmonicity beyond the quasi-harmonic level or the functional's error.
The potential has no spins, so magnetic order, its heat capacity and its coupling to the lattice are left out.
In S16 64% of the rms force at 300 K isn't harmonic, so its values at that temperature and above are rough.
For O in S16 54% of the rms force isn't harmonic at 100 K, so that element's motion is rough from there.
No separate long-range electric term is added to the phonons, so the splitting of longitudinal from transverse optical modes is missing at Γ and rough near it.
Values above room temperature assume that the phase survives.

Wall time and hardware
The relaxation and the phonons at rest, under strain and at each volume, with their tests, in the learned potential, for S16 (28 atoms in the cell): 104 s on one H100 and 20 CPU cores, both shared with up to five other calculations.
